# Thermoelectric transport: Cs8Sr2Mn2HgPb3Br24, polymorph S594

The nominal charges in Cs8Sr2Mn2HgPb3Br24 are Cs +1, Sr +2, Mn +2, Hg +2, Pb +2 and Br -1.

Seebeck coefficient from the bands alone at 300 K, by net doping, for S594 with a gap of 1.98 eV, in μV/K (VASP, r²SCAN+U without spin–orbit coupling; BoltzTraP2; ± is the largest change with a tenth of the k-points left out)
| State | Carriers | 10¹⁸ per cm³ | 10¹⁹ | 10²⁰ | 10¹⁹, with the rate following the density of states |
| --- | --- | --- | --- | --- | --- |
| S594 | holes | +507 | +308 ± 2 | +110 | +281 |
| S594 | electrons | −555 | −358 ± 1 | −168 | −279 |

Spins
U − J is 1.7 eV on Mn d, as fixed by matching HSE06's moment in this compound. The moments were started opposed, as in the lowest of the calculated orders that fit this cell, and the cell ended with 0.0 μB. That state is kept at every temperature.

No power factor or zT
Neither is given for holes and electrons, since their scattering wasn't calculated.
